# A search for the first reaction for F1-1: Cs6SrCaEuHg2PbCl18

Its self-consistent runs, the preliminary ones and those for corrections included. Energies and band edges depend on the cutoff and k-points, and different programs and functionals share no zero
| Program | Functional | Cutoff (eV) | Cell | Å³/atom | k-points | Energy (eV) | Pressure (GPa) | Largest force (eV/Å) |
| --- | --- | --- | --- | --- | --- | --- | --- | --- |
| VASP | r2scan+rvv10 (spin) | 500 | Cl10Eu4 | 25.469 | 6 | −250.91174 |  | 0.0687 |
| VASP | r2scan+rvv10 (spin) | 600 | Cl10Eu4 | 24.952 | 12 | −251.00102 | −0.020 | 0.0089 |
| VASP | r2scan+rvv10 (spin) | 500 | Cl10Eu4 | 24.952 | 17 | −250.91765 |  | 0.0137 |
| VASP | r2scan+rvv10 (spin) | 500 | Cl10Eu4 | 24.952 | 17 | −250.93567 |  | 0.0099 |
| VASP | r2scan+rvv10 (spin) | 500 | Cl10Eu4 | 24.952 | 17 | −250.92375 |  | 0.0104 |
| VASP | r2scan+rvv10 (spin) | 500 | Cl10Eu4 | 24.952 | 17 | −250.91380 |  | 0.0112 |
| VASP | r2scan+rvv10 (spin) | 600 | Cl10Eu4 | 24.952 | 50 | −251.00104 | 0.069 | 0.0091 |
| VASP | r2scan+rvv10 (spin) | 500 | Hg2Cl2 | 28.271 | 12 | −111.72820 |  | 0.0287 |
| VASP | r2scan+rvv10 | 600 | Hg2Cl2 | 26.911 | 8 | −111.76092 | −0.021 | 0.0008 |
| VASP | r2scan+rvv10 | 600 | Hg2Cl2 | 26.911 | 27 | −111.76523 | 0.081 | 0.0091 |
| VASP | r2scan+rvv10 (spin) | 500 | Cs3Ca2Cl7 | 34.014 | 6 | −173.65631 |  | 0.0174 |
| VASP | r2scan+rvv10 | 600 | Cs3Ca2Cl7 | 33.076 | 3 | −173.69367 | 0.016 | 0.0057 |
| VASP | r2scan+rvv10 | 600 | Cs3Ca2Cl7 | 33.076 | 12 | −173.69771 | 0.052 | 0.0048 |
| VASP | r2scan+rvv10 (spin) | 500 | Cs9Hg9Cl27 | 33.381 | 3 | −895.74312 |  | 0.1172 |
| VASP | r2scan+rvv10 | 600 | Cs9Hg9Cl27 | 30.974 | 2 | −896.28238 | 0.041 | 0.0135 |
| VASP | r2scan+rvv10 | 600 | Cs9Hg9Cl27 | 30.974 | 6 | −896.29569 | 0.075 | 0.0198 |
| VASP | r2scan+rvv10 (spin) | 500 | Cs8Pb2Cl12 | 38.273 | 4 | −436.10275 |  | 0.0208 |
| VASP | r2scan+rvv10 | 600 | Cs8Pb2Cl12 | 36.974 | 2 | −436.16967 | 0.024 | 0.0078 |
| VASP | r2scan+rvv10 | 600 | Cs8Pb2Cl12 | 36.974 | 8 | −436.17145 | 0.057 | 0.0096 |
| VASP | r2scan+rvv10 (spin) | 500 | Cs2Pb4Cl10 | 31.418 | 5 | −359.18759 |  | 0.0124 |
| VASP | r2scan+rvv10 | 600 | Cs2Pb4Cl10 | 29.611 | 4 | −359.29524 | 0.028 | 0.0012 |
| VASP | r2scan+rvv10 | 600 | Cs2Pb4Cl10 | 29.611 | 12 | −359.29853 | 0.067 | 0.0021 |
| VASP | r2scan+rvv10 (spin) | 500 | Sr8Cs4Cl20 | 29.747 | 5 | −465.35392 |  | 0.0414 |
| VASP | r2scan+rvv10 | 600 | Sr8Cs4Cl20 | 28.901 | 3 | −465.44732 | 0.005 | 0.0069 |
| VASP | r2scan+rvv10 | 600 | Sr8Cs4Cl20 | 28.901 | 11 | −465.45145 | 0.061 | 0.0065 |
| VASP | r2scan+rvv10 (spin) | 500 | Cs1Ca1Cl3 | 31.678 | 13 | −68.51981 |  | 0.0260 |
| VASP | r2scan+rvv10 | 600 | Cs1Ca1Cl3 | 30.913 | 9 | −68.52860 | 0.010 | 0.0073 |
| VASP | r2scan+rvv10 | 600 | Cs1Ca1Cl3 | 30.913 | 44 | −68.53959 | 0.016 | 0.0076 |
| VASP | r2scan+rvv10 (spin) | 500 | Cs2Hg1Cl4 | 35.079 | 8 | −136.21806 |  | 0.0191 |
| VASP | r2scan+rvv10 | 600 | Cs2Hg1Cl4 | 34.041 | 5 | −136.23452 | 0.016 | 0.0030 |
| VASP | r2scan+rvv10 | 600 | Cs2Hg1Cl4 | 34.041 | 18 | −136.24742 | 0.041 | 0.0038 |
| VASP | r2scan+rvv10 | 600 | O1H2 | 650.000 | 1 | −15.06425 | −0.002 | 0.0013 |
| VASP | r2scan+rvv10 | 600 | O1H2 | 650.000 | 1 | −15.06426 | −0.002 | 0.0012 |
| VASP | r2scan+rvv10 (spin) | 500 | H24O12 | 7.553 | 6 | −189.25167 |  | 0.1471 |
| VASP | r2scan+rvv10 | 600 | H24O12 | 7.623 | 6 | −189.36404 | 0.038 | 0.0118 |
| VASP | r2scan+rvv10 | 600 | H24O12 | 7.623 | 16 | −189.36405 | −0.232 | 0.0119 |
| VASP | r2scan+rvv10 (spin) | 500 | H24O12 | 7.799 | 6 | −189.14530 |  | 0.1302 |
| VASP | r2scan+rvv10 | 600 | H24O12 | 7.701 | 6 | −189.29032 | 0.011 | 0.0062 |
| VASP | r2scan+rvv10 | 600 | H24O12 | 7.701 | 18 | −189.29003 | −0.193 | 0.0065 |
| VASP | r2scan+rvv10 (spin) | 500 | H8O4 | 6.227 | 12 | −63.04217 |  | 0.1829 |
| VASP | r2scan+rvv10 | 600 | H8O4 | 6.064 | 12 | −63.09340 | 0.126 | 0.0226 |
| VASP | r2scan+rvv10 | 600 | H8O4 | 6.064 | 40 | −63.09294 | −0.169 | 0.0225 |
| VASP | r2scan+rvv10 (spin) | 500 | Sr2H8Cl4O4 | 13.396 | 10 | −143.14479 |  | 0.2036 |
| VASP | r2scan+rvv10 | 600 | Sr2H8Cl4O4 | 13.045 | 8 | −143.21586 | 0.018 | 0.0154 |
| VASP | r2scan+rvv10 | 600 | Sr2H8Cl4O4 | 13.045 | 32 | −143.21604 | −0.030 | 0.0162 |
| VASP | r2scan+rvv10 (spin) | 500 | Cs2Ca1Cl4 | 35.715 | 8 | −105.11300 |  | 0.0117 |
| VASP | r2scan+rvv10 | 600 | Cs2Ca1Cl4 | 34.761 | 6 | −105.13244 | 0.006 | 0.0049 |
| VASP | r2scan+rvv10 | 600 | Cs2Ca1Cl4 | 34.761 | 18 | −105.13462 | 0.046 | 0.0050 |
| VASP | r2scan+rvv10 (spin) | 500 | Cs1Ca1Cl3 | 31.612 | 9 | −68.52266 |  | 0.0028 |
| VASP | r2scan+rvv10 | 600 | Cs1Ca1Cl3 | 30.878 | 6 | −68.53673 | 0.002 | 0.0006 |
| VASP | r2scan+rvv10 | 600 | Cs1Ca1Cl3 | 30.878 | 24 | −68.53969 | 0.051 | 0.0006 |
| VASP | r2scan+rvv10 (spin) | 500 | Cs12Hg4Cl20 | 36.465 | 4 | −691.09838 |  | 0.0801 |
| VASP | r2scan+rvv10 | 600 | Cs12Hg4Cl20 | 34.836 | 3 | −691.29934 | 0.009 | 0.0058 |
| VASP | r2scan+rvv10 | 600 | Cs12Hg4Cl20 | 34.836 | 10 | −691.30160 | 0.054 | 0.0037 |
| VASP | r2scan+rvv10 (spin) | 500 | Ca2H16Cl4O8 | 10.992 | 10 | −189.98578 |  | 0.2226 |
| VASP | r2scan+rvv10 | 600 | Ca2H16Cl4O8 | 10.314 | 7 | −190.22524 | 0.012 | 0.0164 |
| VASP | r2scan+rvv10 | 600 | Ca2H16Cl4O8 | 10.314 | 38 | −190.22649 | −0.112 | 0.0161 |
| VASP | r2scan+rvv10 (spin) | 500 | Cl8H8O4Sr4 | 16.731 | 8 | −222.75207 |  | 0.1644 |
| VASP | r2scan+rvv10 | 600 | Cl8H8O4Sr4 | 16.306 | 6 | −222.84019 | 0.035 | 0.0218 |
| VASP | r2scan+rvv10 | 600 | Cl8H8O4Sr4 | 16.306 | 18 | −222.84408 | 0.034 | 0.0212 |
